# The sliding calculation for F1-1: BaCaPb4Br2O5

Its self-consistent runs, the preliminary ones and those for corrections included. Energies and band edges depend on the cutoff and k-points, and different programs and functionals share no zero
| Program | Functional | Cutoff (eV) | Cell | Å³/atom | k-points | Energy (eV) | Pressure (GPa) | Largest force (eV/Å) |
| --- | --- | --- | --- | --- | --- | --- | --- | --- |
| VASP | r2scan+rvv10 | 600 | Ba4Ca4Pb16O20Br8 | 23.042 | 12 | −1360.87407 | −0.047 | 0.0352 |
| VASP | r2scan+rvv10 | 600 | Ba4Ca4Pb16O20Br8 | 23.879 | 12 | −1359.60878 | 0.167 | 1.7921 |
| VASP | r2scan+rvv10 | 600 | Ba4Ca4Pb16O20Br8 | 23.270 | 12 | −1360.84132 | −0.168 | 0.0849 |
| VASP | r2scan+rvv10 | 600 | Ba4Ca4Pb16O20Br8 | 24.364 | 12 | −1359.86495 | −0.111 | 0.9705 |
| VASP | r2scan+rvv10 | 600 | Ba4Ca4Pb16O20Br8 | 24.984 | 12 | −1359.88592 | −0.278 | 0.4663 |
| VASP | r2scan+rvv10 | 600 | Ba4Ca4Pb16O20Br8 | 24.772 | 12 | −1359.90247 | −0.237 | 0.5914 |
| VASP | r2scan+rvv10 | 600 | Ba4Ca4Pb16O20Br8 | 24.092 | 12 | −1359.67901 | 0.046 | 1.2413 |
| VASP | r2scan+rvv10 | 600 | Ba4Ca4Pb16O20Br8 | 24.539 | 12 | −1359.87924 | −0.175 | 0.7151 |
| VASP | r2scan+rvv10 | 600 | Ba4Ca4Pb16O20Br8 | 24.969 | 12 | −1359.89518 | −0.288 | 0.4473 |
| VASP | r2scan+rvv10 | 600 | Ba4Ca4Pb16O20Br8 | 24.791 | 12 | −1358.35231 | 0.307 | 2.4835 |
| VASP | r2scan+rvv10 | 600 | Ba4Ca4Pb16O20Br8 | 25.593 | 12 | −1359.30326 | −0.137 | 0.8857 |
| VASP | r2scan+rvv10 | 600 | Ba4Ca4Pb16O20Br8 | 25.930 | 12 | −1359.41894 | −0.222 | 0.6162 |
| VASP | r2scan+rvv10 | 600 | Ba4Ca4Pb16O20Br8 | 26.119 | 12 | −1359.44923 | −0.254 | 0.5193 |
| VASP | r2scan+rvv10 | 600 | Ba4Ca4Pb16O20Br8 | 26.242 | 12 | −1359.45858 | −0.270 | 0.4686 |
| VASP | r2scan+rvv10 | 600 | Ba4Ca4Pb16O20Br8 | 26.559 | 12 | −1359.46122 | −0.298 | 0.3809 |
| VASP | r2scan+rvv10 | 600 | Ba4Ca4Pb16O20Br8 | 24.365 | 12 | −1358.87928 | 0.337 | 1.6974 |
| VASP | r2scan+rvv10 | 600 | Ba4Ca4Pb16O20Br8 | 25.068 | 12 | −1359.53369 | −0.111 | 0.6944 |
| VASP | r2scan+rvv10 | 600 | Ba4Ca4Pb16O20Br8 | 25.357 | 12 | −1359.61189 | −0.200 | 0.5024 |
| VASP | r2scan+rvv10 | 600 | Ba4Ca4Pb16O20Br8 | 25.847 | 12 | −1359.62496 | −0.284 | 0.3314 |
| VASP | r2scan+rvv10 | 600 | Ba4Ca4Pb16O20Br8 | 24.092 | 12 | −1359.47516 | 0.090 | 1.3372 |
| VASP | r2scan+rvv10 | 600 | Ba4Ca4Pb16O20Br8 | 24.621 | 12 | −1359.78333 | −0.188 | 0.7482 |
| VASP | r2scan+rvv10 | 600 | Ba4Ca4Pb16O20Br8 | 25.179 | 12 | −1359.81064 | −0.316 | 0.4500 |
| VASP | r2scan+rvv10 | 600 | Ba4Ca4Pb16O20Br8 | 25.032 | 12 | −1359.82023 | −0.294 | 0.5078 |
| VASP | r2scan+rvv10 | 600 | Ba4Ca4Pb16O20Br8 | 24.137 | 12 | −1358.63841 | 0.476 | 1.0965 |
| VASP | r2scan+rvv10 | 600 | Ba4Ca4Pb16O20Br8 | 24.994 | 12 | −1359.64791 | −0.170 | 0.3791 |
| VASP | r2scan+rvv10 | 600 | Ba4Ca4Pb16O20Br8 | 25.614 | 12 | −1359.69975 | −0.312 | 0.2544 |
| VASP | r2scan+rvv10 | 600 | Ba4Ca4Pb16O20Br8 | 25.050 | 12 | −1357.35125 | 0.612 | 3.6932 |
| VASP | r2scan+rvv10 | 600 | Ba4Ca4Pb16O20Br8 | 25.962 | 12 | −1359.09642 | −0.084 | 1.0101 |
| VASP | r2scan+rvv10 | 600 | Ba4Ca4Pb16O20Br8 | 26.397 | 12 | −1359.30652 | −0.205 | 0.6176 |
| VASP | r2scan+rvv10 | 600 | Ba4Ca4Pb16O20Br8 | 26.627 | 12 | −1359.35191 | −0.242 | 0.5018 |
| VASP | r2scan+rvv10 | 600 | Ba4Ca4Pb16O20Br8 | 26.771 | 12 | −1359.36728 | −0.260 | 0.4497 |
| VASP | r2scan+rvv10 | 600 | Ba4Ca4Pb16O20Br8 | 23.772 | 12 | −1359.19291 | 0.440 | 0.8146 |
| VASP | r2scan+rvv10 | 600 | Ba4Ca4Pb16O20Br8 | 24.539 | 12 | −1359.92012 | −0.172 | 0.1965 |
| VASP | r2scan+rvv10 | 600 | Ba4Ca4Pb16O20Br8 | 24.954 | 12 | −1359.94357 | −0.297 | 0.1494 |
| VASP | r2scan+rvv10 | 600 | Ba4Ca4Pb16O20Br8 | 23.970 | 12 | −1358.77862 | 0.485 | 1.2511 |
| VASP | r2scan+rvv10 | 600 | Ba4Ca4Pb16O20Br8 | 24.794 | 12 | −1359.70369 | −0.144 | 0.3902 |
| VASP | r2scan+rvv10 | 600 | Ba4Ca4Pb16O20Br8 | 25.456 | 12 | −1359.75041 | −0.311 | 0.2355 |
| VASP | r2scan+rvv10 | 600 | Ba4Ca4Pb16O20Br8 | 25.281 | 12 | −1359.76285 | −0.281 | 0.2544 |
| VASP | r2scan+rvv10 | 600 | Ba4Ca4Pb16O20Br8 | 23.894 | 12 | −1359.67483 | 0.038 | 0.9682 |
| VASP | r2scan+rvv10 | 600 | Ba4Ca4Pb16O20Br8 | 24.344 | 12 | −1359.88374 | −0.186 | 0.6373 |
| VASP | r2scan+rvv10 | 600 | Ba4Ca4Pb16O20Br8 | 24.860 | 12 | −1359.90142 | −0.311 | 0.4275 |
| VASP | r2scan+rvv10 | 600 | Ba4Ca4Pb16O20Br8 | 24.712 | 12 | −1359.91151 | −0.285 | 0.4731 |
| VASP | r2scan+rvv10 | 600 | Ba4Ca4Pb16O20Br8 | 23.696 | 12 | −1359.73444 | 0.053 | 1.9574 |
| VASP | r2scan+rvv10 | 600 | Ba4Ca4Pb16O20Br8 | 24.134 | 12 | −1359.93417 | −0.172 | 1.1672 |
| VASP | r2scan+rvv10 | 600 | Ba4Ca4Pb16O20Br8 | 24.688 | 12 | −1359.95116 | −0.311 | 0.6288 |
| VASP | r2scan+rvv10 | 600 | Ba4Ca4Pb16O20Br8 | 24.502 | 12 | −1359.96412 | −0.277 | 0.7665 |
| VASP | r2scan+rvv10 | 600 | Ba4Ca4Pb16O20Br8 | 23.590 | 12 | −1359.64563 | 0.265 | 0.7881 |
| VASP | r2scan+rvv10 | 600 | Ba4Ca4Pb16O20Br8 | 24.160 | 12 | −1360.00767 | −0.112 | 0.2933 |
| VASP | r2scan+rvv10 | 600 | Ba4Ca4Pb16O20Br8 | 24.638 | 12 | −1360.02519 | −0.267 | 0.1770 |
| VASP | r2scan+rvv10 | 600 | Ba4Ca4Pb16O20Br8 | 24.490 | 12 | −1360.03645 | −0.231 | 0.2017 |
| VASP | r2scan+rvv10 | 600 | Ba4Ca4Pb16O20Br8 | 23.818 | 12 | −1359.03743 | 0.506 | 0.9561 |
| VASP | r2scan+rvv10 | 600 | Ba4Ca4Pb16O20Br8 | 24.632 | 12 | −1359.88166 | −0.171 | 0.2217 |
| VASP | r2scan+rvv10 | 600 | Ba4Ca4Pb16O20Br8 | 25.051 | 12 | −1359.90564 | −0.294 | 0.1633 |
| VASP | r2scan+rvv10 | 600 | Ba4Ca4Pb16O20Br8 | 24.852 | 12 | −1357.76143 | 0.484 | 2.8071 |
| VASP | r2scan+rvv10 | 600 | Ba4Ca4Pb16O20Br8 | 25.765 | 12 | −1359.19915 | −0.111 | 0.8510 |
| VASP | r2scan+rvv10 | 600 | Ba4Ca4Pb16O20Br8 | 26.151 | 12 | −1359.35798 | −0.212 | 0.5696 |
| VASP | r2scan+rvv10 | 600 | Ba4Ca4Pb16O20Br8 | 26.359 | 12 | −1359.39635 | −0.247 | 0.4794 |
| VASP | r2scan+rvv10 | 600 | Ba4Ca4Pb16O20Br8 | 26.496 | 12 | −1359.40975 | −0.263 | 0.4335 |
| VASP | r2scan+rvv10 | 600 | Ba4Ca4Pb16O20Br8 | 26.854 | 12 | −1359.41396 | −0.290 | 0.3604 |
| VASP | r2scan+rvv10 | 600 | Ba4Ca4Pb16O20Br8 | 23.438 | 12 | −1360.15705 | 0.152 | 0.4657 |
| VASP | r2scan+rvv10 | 600 | Ba4Ca4Pb16O20Br8 | 23.815 | 12 | −1360.28001 | −0.090 | 0.1935 |
| VASP | r2scan+rvv10 | 600 | Ba4Ca4Pb16O20Br8 | 24.046 | 12 | −1360.28089 | −0.190 | 0.1355 |
| VASP | r2scan+rvv10 | 600 | Ba4Ca4Pb16O20Br8 | 24.685 | 12 | −1358.22470 | 0.405 | 2.9122 |
| VASP | r2scan+rvv10 | 600 | Ba4Ca4Pb16O20Br8 | 25.527 | 12 | −1359.31115 | −0.111 | 0.9152 |
| VASP | r2scan+rvv10 | 600 | Ba4Ca4Pb16O20Br8 | 25.879 | 12 | −1359.43540 | −0.206 | 0.6061 |
| VASP | r2scan+rvv10 | 600 | Ba4Ca4Pb16O20Br8 | 26.069 | 12 | −1359.46455 | −0.239 | 0.5019 |
| VASP | r2scan+rvv10 | 600 | Ba4Ca4Pb16O20Br8 | 26.568 | 12 | −1359.47213 | −0.289 | 0.3508 |
| VASP | r2scan+rvv10 | 600 | Ba4Ca4Pb16O20Br8 | 24.122 | 12 | −1359.66383 | 0.037 | 1.1474 |
| VASP | r2scan+rvv10 | 600 | Ba4Ca4Pb16O20Br8 | 24.566 | 12 | −1359.86199 | −0.178 | 0.6722 |
| VASP | r2scan+rvv10 | 600 | Ba4Ca4Pb16O20Br8 | 25.001 | 12 | −1359.87982 | −0.290 | 0.4268 |
| VASP | r2scan+rvv10 | 600 | Ba4Ca4Pb16O20Br8 | 24.837 | 12 | −1358.25053 | 0.327 | 2.9894 |
| VASP | r2scan+rvv10 | 600 | Ba4Ca4Pb16O20Br8 | 25.663 | 12 | −1359.28062 | −0.136 | 0.9877 |
| VASP | r2scan+rvv10 | 600 | Ba4Ca4Pb16O20Br8 | 26.008 | 12 | −1359.40284 | −0.222 | 0.6660 |
| VASP | r2scan+rvv10 | 600 | Ba4Ca4Pb16O20Br8 | 26.203 | 12 | −1359.43368 | −0.254 | 0.5504 |
| VASP | r2scan+rvv10 | 600 | Ba4Ca4Pb16O20Br8 | 26.721 | 12 | −1359.44416 | −0.300 | 0.3791 |
| VASP | r2scan+rvv10 | 600 | Ba4Ca4Pb16O20Br8 | 24.137 | 12 | −1359.25758 | 0.190 | 0.8706 |
| VASP | r2scan+rvv10 | 600 | Ba4Ca4Pb16O20Br8 | 24.785 | 12 | −1359.75006 | −0.189 | 0.4541 |
| VASP | r2scan+rvv10 | 600 | Ba4Ca4Pb16O20Br8 | 25.321 | 12 | −1359.78261 | −0.315 | 0.3207 |
| VASP | r2scan+rvv10 | 600 | Ba4Ca4Pb16O20Br8 | 24.168 | 12 | −1358.93142 | 0.329 | 1.1505 |
| VASP | r2scan+rvv10 | 600 | Ba4Ca4Pb16O20Br8 | 24.934 | 12 | −1359.68625 | −0.180 | 0.4534 |
| VASP | r2scan+rvv10 | 600 | Ba4Ca4Pb16O20Br8 | 25.512 | 12 | −1359.72890 | −0.315 | 0.2964 |
| VASP | r2scan+rvv10 | 600 | Ba4Ca4Pb16O20Br8 | 25.141 | 10 | −1357.17913 | 0.667 | 3.2405 |
| VASP | r2scan+rvv10 | 600 | Ba4Ca4Pb16O20Br8 | 26.054 | 10 | −1359.05821 | −0.072 | 0.9079 |
| VASP | r2scan+rvv10 | 600 | Ba4Ca4Pb16O20Br8 | 26.507 | 10 | −1359.28761 | −0.203 | 0.5599 |
| VASP | r2scan+rvv10 | 600 | Ba4Ca4Pb16O20Br8 | 26.740 | 10 | −1359.33527 | −0.241 | 0.4625 |
| VASP | r2scan+rvv10 | 600 | Ba4Ca4Pb16O20Br8 | 26.887 | 10 | −1359.35184 | −0.258 | 0.4188 |
| VASP | r2scan+rvv10 | 600 | Ba4Ca4Pb16O20Br8 | 24.031 | 12 | −1359.06179 | 0.455 | 1.0154 |
| VASP | r2scan+rvv10 | 600 | Ba4Ca4Pb16O20Br8 | 24.773 | 12 | −1359.76082 | −0.123 | 0.4066 |
| VASP | r2scan+rvv10 | 600 | Ba4Ca4Pb16O20Br8 | 25.356 | 12 | −1359.79750 | −0.283 | 0.2450 |
| VASP | r2scan+rvv10 | 600 | Ba4Ca4Pb16O20Br8 | 25.216 | 12 | −1359.80792 | −0.259 | 0.2680 |
| VASP | r2scan+rvv10 | 600 | Ba4Ca4Pb16O20Br8 | 23.103 | 12 | −1360.80368 | −0.055 | 0.1697 |
| VASP | r2scan+rvv10 | 600 | Ba4Ca4Pb16O20Br8 | 23.651 | 12 | −1359.89083 | 0.033 | 1.1779 |
| VASP | r2scan+rvv10 | 600 | Ba4Ca4Pb16O20Br8 | 24.002 | 12 | −1360.00722 | −0.143 | 0.8170 |
| VASP | r2scan+rvv10 | 600 | Ba4Ca4Pb16O20Br8 | 24.464 | 12 | −1360.01771 | −0.276 | 0.5212 |
| VASP | r2scan+rvv10 | 600 | Ba4Ca4Pb16O20Br8 | 24.324 | 12 | −1360.02675 | −0.244 | 0.5931 |
| VASP | r2scan+rvv10 | 600 | Ba4Ca4Pb16O20Br8 | 24.639 | 12 | −1358.29307 | 0.320 | 3.6246 |
| VASP | r2scan+rvv10 | 600 | Ba4Ca4Pb16O20Br8 | 25.462 | 12 | −1359.31405 | −0.141 | 1.1637 |
| VASP | r2scan+rvv10 | 600 | Ba4Ca4Pb16O20Br8 | 25.807 | 12 | −1359.43587 | −0.228 | 0.7686 |
| VASP | r2scan+rvv10 | 600 | Ba4Ca4Pb16O20Br8 | 25.999 | 12 | −1359.46593 | −0.259 | 0.6283 |
| VASP | r2scan+rvv10 | 600 | Ba4Ca4Pb16O20Br8 | 26.122 | 12 | −1359.47567 | −0.272 | 0.5589 |
| VASP | r2scan+rvv10 | 600 | Ba4Ca4Pb16O20Br8 | 26.521 | 12 | −1359.47372 | −0.304 | 0.4131 |
| VASP | r2scan+rvv10 | 600 | Ba4Ca4Pb16O20Br8 | 23.803 | 12 | −1359.53320 | 0.277 | 0.5430 |
| VASP | r2scan+rvv10 | 600 | Ba4Ca4Pb16O20Br8 | 24.410 | 12 | −1359.94474 | −0.144 | 0.2206 |
| VASP | r2scan+rvv10 | 600 | Ba4Ca4Pb16O20Br8 | 24.840 | 12 | −1359.96417 | −0.281 | 0.1784 |
| VASP | r2scan+rvv10 | 600 | Ba4Ca4Pb16O20Br8 | 23.757 | 12 | −1359.44516 | 0.343 | 0.7959 |
| VASP | r2scan+rvv10 | 600 | Ba4Ca4Pb16O20Br8 | 24.410 | 12 | −1359.93914 | −0.137 | 0.2591 |
| VASP | r2scan+rvv10 | 600 | Ba4Ca4Pb16O20Br8 | 24.863 | 12 | −1359.95978 | −0.284 | 0.1808 |
| VASP | r2scan+rvv10 | 600 | Ba4Ca4Pb16O20Br8 | 24.350 | 12 | −1359.20913 | 0.141 | 1.5236 |
| VASP | r2scan+rvv10 | 600 | Ba4Ca4Pb16O20Br8 | 24.927 | 12 | −1359.60689 | −0.155 | 0.7844 |
| VASP | r2scan+rvv10 | 600 | Ba4Ca4Pb16O20Br8 | 25.810 | 12 | −1359.65142 | −0.317 | 0.3711 |
| VASP | r2scan+rvv10 | 600 | Ba4Ca4Pb16O20Br8 | 25.495 | 12 | −1359.67477 | −0.286 | 0.4593 |
| VASP | r2scan+rvv10 | 600 | Ba4Ca4Pb16O20Br8 | 24.692 | 10 | −1360.02147 | −0.276 | 0.1991 |
| VASP | r2scan+rvv10 | 600 | Ba4Ca4Pb16O20Br8 | 24.568 | 12 | −1360.03834 | −0.244 | 0.1680 |
| VASP | r2scan+rvv10 | 600 | Ba4Ca4Pb16O20Br8 | 24.505 | 12 | −1359.97440 | −0.184 | 0.1702 |
| VASP | r2scan+rvv10 | 600 | Ba4Ca4Pb16O20Br8 | 24.650 | 12 | −1359.98623 | −0.235 | 0.1554 |
| VASP | r2scan+rvv10 | 600 | Ba4Ca4Pb16O20Br8 | 25.346 | 12 | −1359.76385 | −0.307 | 0.3226 |
| VASP | r2scan+rvv10 | 600 | Ba4Ca4Pb16O20Br8 | 27.246 | 10 | −1359.36821 | −0.285 | 0.3394 |
| VASP | r2scan+rvv10 | 600 | Ba4Ca4Pb16O20Br8 | 25.351 | 12 | −1359.77380 | −0.310 | 0.3203 |
| VASP | r2scan+rvv10 | 600 | Ba4Ca4Pb16O20Br8 | 27.129 | 10 | −1359.38648 | −0.294 | 0.3462 |
